# Phonons of Ag in DFT: Na3LiGa2Cu3Ag3I12

Calculated with VASP (r²SCAN+rVV10) and phonopy.

## The displacements

| Run | Atom | Displacement (Å) | Energy above the undisplaced cell (meV) | Restoring force over displacement (eV/Å²) | Electronic steps |
| --- | --- | --- | --- | --- | --- |
| 1 | Ag 1 | 0.0000 0.0141 0.0141 | 1.07 | 5.448 | 11 |
| 2 | Ag 1 | 0.0000 −0.0141 −0.0141 | 1.09 | 5.429 | 11 |

## The run that the report quotes

```
DAV:   5    -0.506518916862E+03    0.71787E-04   -0.92068E-04 15246   0.252E-01    0.504E-02
DAV:   6    -0.506518995705E+03   -0.78842E-04   -0.14455E-04 16720   0.673E-02    0.209E-02
DAV:   7    -0.506518994633E+03    0.10713E-05   -0.10613E-05 13422   0.207E-02    0.638E-03
DAV:   8    -0.506518987797E+03    0.68363E-05   -0.18038E-06  6352   0.123E-02    0.143E-03
DAV:   9    -0.506518985606E+03    0.21909E-05   -0.56692E-07  5682   0.570E-03    0.867E-04
DAV:  10    -0.506518986661E+03   -0.10547E-05   -0.45411E-07  5682   0.460E-03    0.606E-04
DAV:  11    -0.506518987460E+03   -0.79957E-06   -0.24696E-07  5642   0.403E-03
   1 F= -.50651899E+03 E0= -.50649534E+03  d E =-.472980E-01
```

```
  FREE ENERGIE OF THE ION-ELECTRON SYSTEM (eV)
  ---------------------------------------------------
  free  energy   TOTEN  =      -506.51898746 eV

  energy  without entropy=     -506.47168945  energy(sigma->0) =     -506.49533845
 POSITION                                       TOTAL-FORCE (eV/Angst)
 -----------------------------------------------------------------------------------
      2.03822      2.05236      2.05236         0.000000     -0.077048     -0.077048
      2.03822      4.07644      4.07644         0.000000      0.022464      0.022464
      2.03822      6.11466      6.11466         0.000000      0.020623      0.020623
      4.07644      2.03822      4.07644         0.011998     -0.001793      0.010009
      4.07644      4.07644      6.11466         0.000265      0.000328      0.000814
      4.07644      6.11466      8.15288        -0.011431      0.009611     -0.001098
      6.11466      2.03822      6.11466         0.011431     -0.001098      0.009611
      6.11466      4.07644      8.15288        -0.011998      0.010009     -0.001793
      6.11466      6.11466     10.19110        -0.000265      0.000814      0.000328
      4.07644      4.07644      2.03822         0.011998      0.010009     -0.001793
      4.07644      6.11466      4.07644         0.000265      0.000814      0.000328
      4.07644      8.15288      6.11466        -0.011431     -0.001098      0.009611
      6.11466      4.07644      4.07644         0.000639      0.000602      0.000602
      6.11466      6.11466      6.11466         0.000481      0.000504      0.000504
      6.11466      8.15288      8.15288         0.000282     -0.000567     -0.000567
      8.15288      4.07644      6.11466         0.000000     -0.001620     -0.002280
      8.15288      6.11466      8.15288         0.000000      0.001363     -0.001057
      8.15288      8.15288     10.19110         0.000000      0.000024      0.000711
      6.11466      6.11466      2.03822         0.011431      0.009611     -0.001098
      6.11466      8.15288      4.07644        -0.011998     -0.001793      0.010009
      6.11466     10.19110      6.11466        -0.000265      0.000328      0.000814
      8.15288      6.11466      4.07644         0.000000     -0.002280     -0.001620
      8.15288      8.15288      6.11466         0.000000     -0.001057      0.001363
      8.15288     10.19110      8.15288         0.000000      0.000711      0.000024
     10.19110      6.11466      6.11466        -0.000481      0.000504      0.000504
     10.19110      8.15288      8.15288        -0.000282     -0.000567     -0.000567
     10.19110     10.19110     10.19110        -0.000639      0.000602      0.000602
 -----------------------------------------------------------------------------------
    total drift:                                0.000079     -0.000452     -0.000452
```

## Frequencies at the wave vectors that the supercell holds, in THz

(0.000, −0.333, 0.000): 1.95 1.95 4.61

(0.333, −0.333, −0.333): 2.80 4.25 4.37

(0.000, −0.333, −0.333): 2.96 2.96 4.56
